# A search for the full decomposition for S69: Be2VBr8

Its self-consistent runs, the preliminary ones and those for corrections included. Energies and band edges depend on the cutoff and k-points, and different programs and functionals share no zero
| Program | Functional | Cutoff (eV) | Cell | Å³/atom | k-points | Energy (eV) | Pressure (GPa) | Largest force (eV/Å) |
| --- | --- | --- | --- | --- | --- | --- | --- | --- |
| VASP | r2scan+rvv10 (spin) | 500 | Be2Br4 | 28.500 | 11 | −67.76746 |  | 0.0658 |
| VASP | r2scan+rvv10 | 600 | Be2Br4 | 26.728 | 6 | −67.77879 | −0.026 | 0.0016 |
| VASP | r2scan+rvv10 | 600 | Be2Br4 | 26.728 | 30 | −67.79640 | −0.082 | 0.0155 |
| VASP | r2scan+rvv10 (spin) | 500 | V2Br6 | 29.752 | 5 | −119.15554 |  | 0.1974 |
| VASP | r2scan+rvv10 (spin) | 600 | V2Br6 | 27.795 | 5 | −119.16826 | −0.021 | 0.0040 |
| VASP | r2scan+rvv10 (spin) | 600 | V2Br6 | 27.795 | 24 | −119.03781 | −0.106 | 0.2297 |
| VASP | r2scan+rvv10 | 500 | V2Br6 | 27.795 | 14 | −116.55772 |  | 0.1797 |
| VASP | r2scan+rvv10 (spin) | 500 | V2Br6 | 27.795 | 14 | −119.00488 |  | 0.2319 |
| VASP | r2scan+rvv10 (spin) | 500 | V2Br6 | 27.795 | 14 | −118.85414 |  | 0.1923 |
| VASP | r2scan+rvv10 (spin) | 500 | V4Br12 | 27.795 | 8 | −237.96611 |  | 0.2260 |
| VASP | r2scan+rvv10 (spin) | 500 | V4Br12 | 27.795 | 8 | −237.71246 |  | 0.1921 |
| VASP | r2scan+rvv10 (spin) | 500 | V4Br12 | 27.795 | 20 | −238.54354 |  | 0.3694 |
| VASP | r2scan+rvv10 (spin) | 500 | V4Br12 | 27.795 | 20 | −238.08506 |  | 0.2170 |
| VASP | r2scan+rvv10 (spin) | 600 | V4Br12 | 27.405 | 10 | −238.75613 | −0.022 | 0.0035 |
| VASP | r2scan+rvv10 (spin) | 600 | V4Br12 | 27.405 | 26 | −238.75949 | 0.015 | 0.0049 |
| VASP | r2scan+rvv10 (spin) | 500 | V1Br4 | 30.481 | 14 | −72.63949 |  | 0.0452 |
| VASP | r2scan+rvv10 (spin) | 600 | V1Br4 | 27.547 | 14 | −72.73721 | 0.029 | 0.0104 |
| VASP | r2scan+rvv10 (spin) | 600 | V1Br4 | 27.614 | 14 | −72.73727 | −0.002 | 0.0013 |
| VASP | r2scan+rvv10 (spin) | 600 | V1Br4 | 27.614 | 64 | −72.73831 | 0.024 | 0.0016 |
| VASP | r2scan+rvv10 | 500 | V1Br4 | 27.614 | 21 | −72.11377 |  | 0.0756 |
| VASP | r2scan+rvv10 (spin) | 500 | V1Br4 | 27.614 | 21 | −72.72122 |  | 0.0040 |
| VASP | r2scan+rvv10 (spin) | 500 | V2Br8 | 27.614 | 14 | −145.42291 |  | 0.0527 |
| VASP | r2scan+rvv10 (spin) | 500 | V1Br4 | 27.614 | 25 | −72.72122 |  | 0.0051 |
| VASP | r2scan+rvv10 (spin) | 500 | V2Br8 | 27.614 | 12 | −145.43766 |  | 0.0090 |
| VASP | r2scan+rvv10 (spin) | 500 | V2Br8 | 27.614 | 14 | −145.42042 |  | 0.0480 |
| VASP | r2scan+rvv10 (spin) | 500 | V1Br4 | 27.614 | 26 | −72.72115 |  | 0.0061 |
| VASP | r2scan+rvv10 (spin) | 500 | V2Br8 | 27.614 | 15 | −145.44093 |  | 0.0054 |
| VASP | r2scan+rvv10 (spin) | 600 | V1Br4 | 27.614 | 46 | −72.73826 | 0.022 | 0.0016 |
| VASP | r2scan+rvv10 (spin) | 500 | V1Br4 | 30.481 | 30 | −72.64043 |  | 0.0454 |
| VASP | r2scan+rvv10 (spin) | 500 | V2Br8 | 30.481 | 18 | −145.29138 |  | 0.0532 |
| VASP | r2scan+rvv10 (spin) | 500 | V1Br4 | 30.481 | 35 | −72.64045 |  | 0.0459 |
| VASP | r2scan+rvv10 (spin) | 500 | Be8V4 | 9.655 | 10 | −100.74866 |  | 0.0625 |
| VASP | r2scan+rvv10 (spin) | 600 | Be8V4 | 9.613 | 10 | −100.79530 | 0.110 | 0.0132 |
| VASP | r2scan+rvv10 | 500 | Be8V4 | 9.613 | 30 | −100.73245 |  | 0.0644 |
| VASP | r2scan+rvv10 (spin) | 500 | Be8V4 | 9.613 | 30 | −100.75862 |  | 0.0473 |
| VASP | r2scan+rvv10 (spin) | 500 | Be8V4 | 9.613 | 30 | −100.73209 |  | 0.0647 |
| VASP | r2scan+rvv10 (spin) | 500 | Be8V4 | 9.613 | 30 | −100.77327 |  | 0.0480 |
| VASP | r2scan+rvv10 (spin) | 500 | Be8V4 | 9.613 | 30 | −100.69391 |  | 0.1776 |
| VASP | r2scan+rvv10 (spin) | 500 | Be16V8 | 9.613 | 39 | −201.53653 |  | 0.0368 |
| VASP | r2scan+rvv10 (spin) | 500 | Be16V8 | 9.613 | 39 | −201.53576 |  | 0.0529 |
| VASP | r2scan+rvv10 (spin) | 600 | Be8V4 | 9.613 | 48 | −100.82973 | 0.722 | 0.0614 |
| VASP | r2scan+rvv10 (spin) | 500 | Be4V2 | 9.683 | 10 | −50.38065 |  | 0.0000 |
| VASP | r2scan+rvv10 (spin) | 600 | Be4V2 | 9.580 | 10 | −50.41510 | 0.169 | 0.0000 |
| VASP | r2scan+rvv10 (spin) | 600 | Be4V2 | 9.619 | 10 | −50.41172 | 0.085 | 0.0000 |
| VASP | r2scan+rvv10 | 500 | Be4V2 | 9.580 | 22 | −50.37070 |  | 0.0000 |
| VASP | r2scan+rvv10 (spin) | 500 | Be4V2 | 9.580 | 22 | −50.37070 |  | 0.0000 |
| VASP | r2scan+rvv10 (spin) | 500 | Be4V2 | 9.580 | 22 | −50.37056 |  | 0.0000 |
| VASP | r2scan+rvv10 (spin) | 500 | Be8V4 | 9.580 | 35 | −100.76562 |  | 0.0377 |
| VASP | r2scan+rvv10 (spin) | 500 | Be4V2 | 9.580 | 29 | −50.37572 |  | 0.0000 |
| VASP | r2scan+rvv10 (spin) | 500 | Be4V2 | 9.580 | 29 | −50.37575 |  | 0.0000 |
| VASP | r2scan+rvv10 (spin) | 600 | Be8V4 | 9.580 | 58 | −100.81721 | 0.543 | 0.0279 |
